# Local structure and the atoms' vibrations: TaVAu2O6, polymorph S6

The nominal charges in TaVAu2O6 are Ta +5, V +5, Au +1 and O -2.

Local structure and the atoms' vibrations of polymorph S6: near contacts, from the learned potential's harmonic phonons
| Pair | Contacts in the primitive cell | Mean length (Å) | Static variance (Å²) | Thermal σ² at 20 K (Å²) | At 300 K | Range of lengths (Å) | Range of σ² at 300 K |
| --- | --- | --- | --- | --- | --- | --- | --- |
| V–O | 16 | 1.734 | 0.0044 | 0.0018 | 0.0020 | 1.661 to 1.802 | 0.0017 to 0.0023 |
| Ta–O from 1.80 Å | 12 | 1.872 | 0.0027 | 0.0016 | 0.0020 | 1.796 to 1.910 | 0.0015 to 0.0023 |
| Ta–O from 2.12 Å | 12 | 2.144 | 0.0008 | 0.0027 | 0.0046 | 2.120 to 2.202 | 0.0042 to 0.0058 |
| Au–O | 16 | 2.040 | 0.0018 | 0.0022 | 0.0030 | 1.976 to 2.082 | 0.0023 to 0.0035 |

The atoms' vibrations in S6, where β is the reduced partition function ratio for a nominal isotope one unit heavier than the element's mean mass
| Element | Kinetic energy at 300 K (meV) | Mean force constant (N/m) | 1000 ln β per mass unit at 300 K | At 600 K |
| --- | --- | --- | --- | --- |
| O | 55.75 | 254 | 38.61 | 10.85 |
| V | 53.17 | 693 | 10.72 | 3.03 |
| Ta | 42.24 | 542 | 0.74 | 0.20 |
| Au | 39.99 | 198 | 0.24 | 0.06 |

Limits and warnings
The motion is harmonic, so the peaks are symmetric. These values have no error bar of their own.
With the force constants interpolated between the supercell's own wave vectors, S6 has imaginary modes down to 0.09i THz, which are left out of any sum that meets them. At q = (−9/29, −1/29, 4/29) in the conventional cell's reciprocal axes, interpolation gives 0.09i THz, and a supercell that holds that wave vector gives 0.49 THz. So that mode is an artefact of the interpolation.
No separate long-range electric term is added to the phonons, so the splitting of longitudinal from transverse optical modes is missing at Γ and rough near it.

Wall time and hardware
The phonons, the pair distributions and the neutron spectra together, in the learned potential, for S6 (40 atoms in the cell): 75 s on one H100 and 20 CPU cores, both shared with up to five other calculations.
